# Excerpts of the DFT runs: Ho2Re3H18

Calculated with VASP (r²SCAN+rVV10).

The nominal charges in Ho2Re3H18 are Ho +3, Re +4 and H -1.

VASP, the last line of OSZICAR for every state that had DFT:
polymorph S1, state S1, 46 atoms: 1 F= -.58657776E+03 E0= -.58656391E+03  d E =-.276844E-01
    E0 / atoms = -586.56391 / 46 = -12.75139 eV
polymorph S2, state S2, 46 atoms: 1 F= -.58627738E+03 E0= -.58627738E+03  d E =-.622669E-12
    E0 / atoms = -586.27738 / 46 = -12.74516 eV
polymorph S6, state S6, 46 atoms: 1 F= -.58623788E+03 E0= -.58623788E+03  d E =-.138188E-16
    E0 / atoms = -586.23788 / 46 = -12.74430 eV
polymorph S9, state S9, 46 atoms: 1 F= -.58620018E+03 E0= -.58620018E+03  d E =-.329757E-37
    E0 / atoms = -586.20018 / 46 = -12.74348 eV
polymorph S3, state S3, 46 atoms: 1 F= -.58617957E+03 E0= -.58617957E+03  d E =-.481179E-12
    E0 / atoms = -586.17957 / 46 = -12.74303 eV
polymorph S4, state S4, 46 atoms: 1 F= -.58617214E+03 E0= -.58617214E+03  d E =-.187483E-35
    E0 / atoms = -586.17214 / 46 = -12.74287 eV
polymorph S27, state S27, 46 atoms: 1 F= -.58616890E+03 E0= -.58616890E+03  d E =-.640162E-06
    E0 / atoms = -586.16890 / 46 = -12.74280 eV
polymorph S5, state S5, 46 atoms: 1 F= -.58615681E+03 E0= -.58615681E+03  d E =-.295339E-16
    E0 / atoms = -586.15681 / 46 = -12.74254 eV
polymorph S10, state S10, 46 atoms: 1 F= -.58614747E+03 E0= -.58614747E+03  d E =-.490432E-34
    E0 / atoms = -586.14747 / 46 = -12.74234 eV
polymorph S24, state S24, 46 atoms: 1 F= -.58614757E+03 E0= -.58614753E+03  d E =-.916854E-04
    E0 / atoms = -586.14753 / 46 = -12.74234 eV
polymorph S7, state S7, 46 atoms: 1 F= -.58612886E+03 E0= -.58612886E+03  d E =-.300838E-88
    E0 / atoms = -586.12886 / 46 = -12.74193 eV
polymorph S32, state S32, 46 atoms: 1 F= -.58611899E+03 E0= -.58611899E+03  d E =-.280918E-10
    E0 / atoms = -586.11899 / 46 = -12.74172 eV
polymorph S157, state S157, 46 atoms: 1 F= -.58601775E+03 E0= -.58601775E+03  d E =-.219473E-37
    E0 / atoms = -586.01775 / 46 = -12.73952 eV
polymorph S70, state S70, 46 atoms: 1 F= -.58596593E+03 E0= -.58595510E+03  d E =-.216495E-01
    E0 / atoms = -585.95510 / 46 = -12.73815 eV
polymorph S106, state S106, 46 atoms: 1 F= -.58587909E+03 E0= -.58587909E+03  d E =-.174602E-13
    E0 / atoms = -585.87909 / 46 = -12.73650 eV
polymorph S255, state S255, 46 atoms: 1 F= -.58584089E+03 E0= -.58584089E+03  d E =-.181114E-22
    E0 / atoms = -585.84089 / 46 = -12.73567 eV
polymorph S411, state S411, 46 atoms: 1 F= -.58568975E+03 E0= -.58568975E+03  d E =-.620153E-13
    E0 / atoms = -585.68975 / 46 = -12.73239 eV
polymorph S678, state S678, 46 atoms: 1 F= -.58549614E+03 E0= -.58549614E+03  d E =-.812481E-20
    E0 / atoms = -585.49614 / 46 = -12.72818 eV
polymorph S1124, state S1124, 46 atoms: 1 F= -.58509595E+03 E0= -.58509265E+03  d E =-.660769E-02  mag=     0.2899
    E0 / atoms = -585.09265 / 46 = -12.71941 eV
polymorph S1299, state S1299, 46 atoms: 1 F= -.58420996E+03 E0= -.58419250E+03  d E =-.349148E-01  mag=    -0.0897
    E0 / atoms = -584.19250 / 46 = -12.69984 eV
The same for the competing phases that are in no reaction up to 1200 K:
Ho, 2 atoms: 1 F= -.65274916E+02 E0= -.65268546E+02  d E =-.127401E-01
    E0 / atoms = -65.26855 / 2 = -32.63427 eV

VASP's OSZICAR for state S1:
       N       E                     dE             d eps       ncg     rms          rms(c)
DAV:   1    -0.586760464722E+03   -0.58676E+03   -0.56535E+00 18318   0.122E+01    0.322E+01
DAV:   2    -0.586590050609E+03    0.17041E+00   -0.36488E-01 20649   0.304E+00    0.340E+01
DAV:   3    -0.586614850373E+03   -0.24800E-01   -0.95659E-02 20163   0.875E-01    0.354E+01
DAV:   4    -0.586989487986E+03   -0.37464E+00   -0.41036E-01 19371   0.298E+00    0.208E+01
DAV:   5    -0.586575979176E+03    0.41351E+00   -0.24924E-01 20766   0.248E+00    0.918E+00
DAV:   6    -0.586598955766E+03   -0.22977E-01   -0.97967E-02 19389   0.866E-01    0.652E+00
DAV:   7    -0.586581886470E+03    0.17069E-01   -0.19872E-02 20217   0.540E-01    0.436E+00
DAV:   8    -0.586578630665E+03    0.32558E-02   -0.10283E-02 20640   0.335E-01    0.271E+00
DAV:   9    -0.586578588720E+03    0.41945E-04   -0.52821E-04 20505   0.110E-01    0.194E+00
DAV:  10    -0.586577719171E+03    0.86955E-03   -0.29900E-03 17184   0.187E-01    0.408E-01
DAV:  11    -0.586577753401E+03   -0.34230E-04   -0.53926E-04 20055   0.681E-02    0.177E-01
DAV:  12    -0.586577756637E+03   -0.32360E-05   -0.27406E-05 10857   0.267E-02
   1 F= -.58657776E+03 E0= -.58656391E+03  d E =-.276844E-01

VASP's OUTCAR for state S1, positions and forces, with the atoms in the order H H H H H H H H H H H H H H H H H H H H H H H H H H H H H H H H H H H H Ho Ho Ho Ho Re Re Re Re Re Re:
 POSITION                                       TOTAL-FORCE (eV/Angst)
 -----------------------------------------------------------------------------------
      7.82592      0.31276      8.84670         0.009794     -0.004208     -0.007794
      4.16949      2.22029      8.16009        -0.001751      0.000631     -0.002476
      0.60102      0.26726      7.21094         0.003298      0.000018     -0.005617
      1.37311      0.89809      4.17560         0.007136      0.001206     -0.009805
      8.70357     -0.31276      4.13764         0.009794      0.004208     -0.007794
      2.61104      0.08609      6.30643         0.001243     -0.000727     -0.000279
      5.08572      1.72867      3.85737        -0.003301     -0.002613     -0.004283
      3.22880      1.34690      2.95311         0.002450      0.001270     -0.001688
      7.94593     -0.26726      2.20869        -0.003298     -0.000018      0.005617
     -0.15662      0.31276      5.28199        -0.009794     -0.004208      0.007794
      4.19988     -0.10075      3.68108        -0.000480      0.000132      0.001594
      1.44471     -0.88723      4.53613        -0.003105     -0.005413      0.003002
      5.93591     -0.08609      3.11320        -0.001243      0.000727      0.000279
      1.47868     -0.26726      2.50188         0.003298     -0.000018     -0.005617
      3.49981      2.22029      5.96859         0.001751      0.000631      0.002476
      4.37746     -2.22029      1.25954         0.001751     -0.000631      0.002476
      5.04714     -2.22029      3.45103        -0.001751     -0.000631     -0.002476
      7.17384     -0.89809      5.24403        -0.007136     -0.001206      0.009805
      7.97989     -0.88723      0.17444         0.003105     -0.005413     -0.003002
      5.22473     -0.10075      1.02949         0.000480      0.000132     -0.001594
      3.32222      0.10075      8.39014        -0.000480     -0.000132      0.001594
      7.10224      0.88723      4.88350         0.003105      0.005413     -0.003002
      6.19580      1.34690      1.75746        -0.002450      0.001270      0.001688
      0.56706      0.88723      9.24518        -0.003105      0.005413      0.003002
      7.06827      0.26726      6.91774        -0.003298      0.000018      0.005617
      4.34708      0.10075      5.73854         0.000480     -0.000132     -0.001594
      5.31815     -1.34690      6.46652        -0.002450     -0.001270      0.001688
      8.05150      0.89809      0.53497        -0.007136      0.001206      0.009805
      3.48869     -0.08609      1.59737         0.001243      0.000727     -0.000279
      0.72104     -0.31276      0.57293        -0.009794      0.004208      0.007794
      3.46123     -1.72867      5.56225         0.003301      0.002613      0.004283
      5.05826      0.08609      7.82225        -0.001243     -0.000727      0.000279
      4.33888      1.72867      0.85320         0.003301     -0.002613      0.004283
      2.35115     -1.34690      7.66217         0.002450     -0.001270     -0.001688
      0.49545     -0.89809      8.88466         0.007136     -0.001206     -0.009805
      4.20807     -1.72867      8.56643        -0.003301      0.002613     -0.004283
      2.89144     -1.91218      3.02086         0.001554     -0.000673      0.004569
      6.53316     -1.91218      1.68971        -0.001554     -0.000673     -0.004569
      2.01379      1.91218      7.72992         0.001554      0.000673      0.004569
      5.65551      1.91218      6.39877        -0.001554      0.000673     -0.004569
      4.71230      0.78863      2.35529         0.000000      0.002457      0.000000
      0.22104     -0.15983      3.62083         0.015476     -0.001280      0.043251
      8.32591      0.15983      5.79880        -0.015476      0.001280     -0.043251
     -0.65661      0.15983      8.32988         0.015476      0.001280      0.043251
      9.20356     -0.15983      1.08974        -0.015476     -0.001280     -0.043251
      3.83465     -0.78863      7.06434         0.000000     -0.002457     -0.000000
 -----------------------------------------------------------------------------------
    total drift:                               -0.000000     -0.000000      0.000000
